# A search for hops corrected by DFT for F1-1: Mg5Zn4O2F14

Its self-consistent runs
| Program | Functional | Cutoff (eV) | Cell | Å³/atom | k-points | Energy (eV) | Pressure (GPa) | Largest force (eV/Å) |
| --- | --- | --- | --- | --- | --- | --- | --- | --- |
| VASP | r2scan+rvv10 (charge -2) | 600 | Mg19Zn16O8F56 | 11.256 | 1 | −722.10579 | 2.778 | 0.6185 |
| VASP | r2scan+rvv10 (charge -2) | 600 | Mg19Zn16O8F56 | 11.256 | 1 | −722.30056 | 2.662 | 0.2305 |
| VASP | r2scan+rvv10 (charge -2) | 600 | Mg19Zn16O8F56 | 11.256 | 1 | −722.32005 | 2.708 | 0.0295 |
| VASP | r2scan+rvv10 (charge -2) | 600 | Mg19Zn16O8F56 | 11.256 | 1 | −722.11281 | 2.842 | 0.7066 |
| VASP | r2scan+rvv10 (charge -2) | 600 | Mg19Zn16O8F56 | 11.256 | 1 | −722.30576 | 2.677 | 0.1726 |
| VASP | r2scan+rvv10 (charge -2) | 600 | Mg19Zn16O8F56 | 11.256 | 1 | −721.75856 | 2.840 | 0.6143 |
| VASP | r2scan+rvv10 (charge -2) | 600 | Mg19Zn16O8F56 | 11.256 | 1 | −721.91497 | 2.692 | 0.2583 |
| VASP | r2scan+rvv10 (charge -2) | 600 | Mg19Zn16O8F56 | 11.256 | 1 | −721.93515 | 2.750 | 0.0397 |
| VASP | r2scan+rvv10 (charge -2) | 600 | Mg19Zn16O8F56 | 11.256 | 1 | −721.05963 | 3.277 | 0.7805 |
| VASP | r2scan+rvv10 (charge -2) | 600 | Mg19Zn16O8F56 | 11.256 | 1 | −721.27955 | 3.163 | 0.2331 |
| VASP | r2scan+rvv10 (charge -2) | 600 | Mg19Zn16O8F56 | 11.256 | 1 | −721.30179 | 3.186 | 0.0250 |
| VASP | r2scan+rvv10 (charge -2) | 600 | Mg19Zn16O8F56 | 11.256 | 1 | −721.29625 | 3.237 | 0.3896 |
| VASP | r2scan+rvv10 (charge -2) | 600 | Mg19Zn16O8F56 | 11.256 | 1 | −721.30514 | 3.196 | 0.1139 |
